# Piezoelectricity, polarisation and second harmonics: Yb4Pb3Se3N12, polymorph S34

The nominal charges in Yb4Pb3Se3N12 are Yb +3, Pb +4, Se +4 and N -3.

Settings, polymorph S34 of Yb4Pb3Se3N12
Our DFT code, 500 eV, 0 K, no spin–orbit coupling; structure and forces: r²SCAN+rVV10 with a Hubbard U of 4.24 eV on Yb; field response: HSE06
U of 4.24 eV on Yb: the same as in the magnetic calculations, where it is matched to HSE06
collinear spins, 0.0 μB in the cell: opposed moments (2 Yb up, 2 Yb down), reached from a parallel start; the magnetic calculations found this polymorph's lowest order in another arrangement of its atoms, so it isn't used here
error bars cover: the Born charges and frequencies, but not the strained cells' k-mesh, cutoff or step; for any second harmonics, the program's bound; never the functional's error or temperature
not calculated: domains, averaging over orderings

Piezoelectric stress tensor e (C/m²), atoms free, polymorph S34 of Yb4Pb3Se3N12, point group 1, single domain
   xx      yy      zz      yz      xz      xy
x  0.006   -0.001  -0.008  0.003   -0.060  0.130
y  0.354   0.969   -0.016  -0.187  0.023   0.011
z  -0.035  0.009   0.000   -0.005  -0.007  0.005
largest in size: 0.97 ± 0.08 C/m², unsettled on its k-mesh

Piezoelectric strain tensor d
lowest elastic eigenvalue, with shear constants doubled: 4.1 GPa; lowest mode: 11 cm⁻¹
largest entry: d₂₄ = -100.0 pC/N
largest longitudinal over all directions: 42.7 ± 24.1 pC/N, unsettled on its k-mesh

Polarisation, linear in the Born charges, from the nearest centrosymmetric arrangement in the cell
largest shift: 1.21 Å
polarisation: undefined, no reference near enough

Static second-harmonic coefficients
not calculated

Wall time and hardware
Our DFT code, r²SCAN+rVV10+U with spin, the stress and forces of a strained cell: 22 atoms (P1 at rest), 10×8×2 k-points, 500 eV, 116 s (median of 12 runs) on one NVIDIA H100 GPU
